# A search for the first reaction for S41: SiMo3H22

Its self-consistent runs, the preliminary ones and those for corrections included. Energies and band edges depend on the cutoff and k-points, and different programs and functionals share no zero
| Program | Functional | Cutoff (eV) | Cell | Å³/atom | k-points | Energy (eV) | Pressure (GPa) | Largest force (eV/Å) |
| --- | --- | --- | --- | --- | --- | --- | --- | --- |
| VASP | r2scan+rvv10 (spin) | 500 | H2 | 11.780 | 30 | −6.81535 |  | 0.0908 |
| VASP | r2scan+rvv10 | 600 | H2 | 12.342 | 18 | −6.82594 | −0.005 | 0.0026 |
| VASP | r2scan+rvv10 | 600 | H2 | 92.853 | 18 | −6.81724 | 0.263 | 0.1970 |
| VASP | r2scan+rvv10 | 600 | H2 | 9.905 | 6 | −6.82726 | 0.073 | 0.0277 |
| VASP | r2scan+rvv10 | 600 | H2 | 63.445 | 22 | −6.81760 | 0.247 | 0.1431 |
| VASP | r2scan+rvv10 | 600 | H2 | 10.026 | 6 | −6.82759 | 0.034 | 0.0173 |
| VASP | r2scan+rvv10 (spin) | 500 | Si2Mo6 | 14.648 | 8 | −179.71319 |  | 0.0000 |
| VASP | r2scan+rvv10 | 600 | Si2Mo6 | 14.446 | 10 | −180.02878 | 0.176 | 0.0000 |
| VASP | r2scan+rvv10 (spin) | 500 | Si2Mo6 | 14.446 | 19 | −179.90151 |  | 0.0000 |
| VASP | r2scan+rvv10 | 500 | Si2Mo6 | 14.446 | 19 | −179.90151 |  | 0.0000 |
| VASP | r2scan+rvv10 | 600 | Si2Mo6 | 14.446 | 28 | −179.94642 | 0.979 | 0.0000 |
| VASP | r2scan+rvv10 (spin) | 500 | H4 | 16.113 | 15 | −13.61795 |  | 0.0800 |
| VASP | r2scan+rvv10 | 600 | H4 | 82.450 | 12 | −13.63370 | 0.179 | 0.0944 |
| VASP | r2scan+rvv10 (spin) | 500 | H4 | 13.946 | 24 | −13.63070 |  | 0.0919 |
| VASP | r2scan+rvv10 | 600 | H4 | 11.521 | 16 | −13.65657 | 0.006 | 0.0059 |
| VASP | r2scan+rvv10 | 600 | H4 | 12.580 | 18 | −13.65719 | 0.002 | 0.0018 |
| VASP | r2scan+rvv10 | 600 | H4 | 12.580 | 80 | −13.65719 | −0.217 | 0.0017 |
| VASP | r2scan+rvv10 | 600 | O1H2 | 650.000 | 1 | −15.06425 | −0.002 | 0.0013 |
| VASP | r2scan+rvv10 | 600 | O1H2 | 650.000 | 1 | −15.06427 | −0.002 | 0.0012 |
| VASP | r2scan+rvv10 (spin) | 500 | H24O12 | 7.553 | 6 | −189.25167 |  | 0.1471 |
| VASP | r2scan+rvv10 | 600 | H24O12 | 7.623 | 6 | −189.36404 | 0.038 | 0.0119 |
| VASP | r2scan+rvv10 | 600 | H24O12 | 7.623 | 16 | −189.36406 | −0.232 | 0.0119 |
| VASP | r2scan+rvv10 (spin) | 500 | H24O12 | 7.799 | 6 | −189.14530 |  | 0.1302 |
| VASP | r2scan+rvv10 | 600 | H24O12 | 7.701 | 6 | −189.29031 | 0.011 | 0.0062 |
| VASP | r2scan+rvv10 | 600 | H24O12 | 7.701 | 18 | −189.29003 | −0.193 | 0.0065 |
| VASP | r2scan+rvv10 (spin) | 500 | H8O4 | 6.227 | 12 | −63.04217 |  | 0.1829 |
| VASP | r2scan+rvv10 | 600 | H8O4 | 6.065 | 12 | −63.09342 | 0.128 | 0.0228 |
| VASP | r2scan+rvv10 | 600 | H8O4 | 6.065 | 40 | −63.09322 | −0.156 | 0.0229 |
| VASP | r2scan+rvv10 (spin) | 500 | Mo4H5 | 8.182 | 14 | −123.78223 |  | 0.0367 |
| VASP | r2scan+rvv10 | 600 | Mo4H5 | 8.125 | 19 | −123.80672 | 0.218 | 0.0289 |
| VASP | r2scan+rvv10 (spin) | 500 | Mo4H5 | 8.125 | 54 | −123.77339 |  | 0.0390 |
| VASP | r2scan+rvv10 | 500 | Mo4H5 | 8.125 | 54 | −123.77339 |  | 0.0380 |
| VASP | r2scan+rvv10 | 600 | Mo4H5 | 8.125 | 77 | −123.80838 | 0.204 | 0.0678 |
| VASP | r2scan+rvv10 (spin) | 500 | Si3O6 | 12.652 | 13 | −88.07432 |  | 0.0494 |
| VASP | r2scan+rvv10 | 600 | Si3O6 | 12.206 | 7 | −88.09408 | −0.076 | 0.0245 |
| VASP | r2scan+rvv10 | 600 | Si3O6 | 12.206 | 27 | −88.09413 | −0.072 | 0.0242 |
